# Optical properties: K5Mn5Se3Br9, polymorph S57

The nominal charges in K5Mn5Se3Br9 are K +1, Mn +2, Se -2 and Br -1.

Optical properties of K5Mn5Se3Br9 in polymorph S57
Structure: S57 (P1), 22 atoms
Spins: collinear, with opposed sublattices, the lowest order found in this cell; U − J: Mn 1.6 eV, as calculated in VASP for this composition, chosen within the range tried to match HSE06's moment
Method: independent electrons in r²SCAN+rVV10+U, shifted by 0.62 eV to HSE06's gap
Left out: excitons, local fields (not in the ±; a field response has them), transitions that need a phonon, spin–orbit coupling in the spectrum, bands over 24 eV up, transitions within an open shell
Not converged with the k-mesh: the absorption near the edge, and the lowest peaks


VASP, static dielectric tensor before the shift
     E(ev)        X           Y           Z          XY          YZ          ZX
    0.000000    3.879097    3.679529    3.710504   -0.035430    0.005336   -0.010634

VASP, HSE06's levels at the band edges (eV)
 spin component 2
 k-point     1 :       0.0000    0.0000    0.0000
  band No.  band energies     occupation
     97       0.9604      1.00000
     98       1.2926      1.00000
     99       4.6107      0.00000
    100       4.9103      0.00000
 spin component 1
 k-point     1 :       0.0000    0.0000    0.0000
  band No.  band energies     occupation
    102       0.8933      1.00000
    103       1.2366      1.00000
    104       4.4419      0.00000
    105       5.0058      0.00000

Direct transitions in r²SCAN+rVV10+U, with oscillator strengths f along x, y, z
lowest: 2.606 eV at Γ in spin 1, (Se p 42%, Mn d 37% and Br p 16%) → (K s 20%, Mn d 19%, Mn s 17%, Se s 17% and Br s 13%), f = 0.4879, 0.0731, 0.1205

First and highest prominent peaks of the mean ε₂ below 13 eV
8.66 eV: 4.31, Br p → Mn d 11% and Br p → K d 11%

Gap within each spin, in r²SCAN+U and in HSE06, both at 500 eV on a 3×2×1 mesh plus the band edges' points, with no rVV10 (eV)
spin 1: 2.66, 3.21
spin 2: 2.78, 3.32

Highest prominent peak of the loss function below 24 eV
17.8 eV: 1.16
at the end of that range it is higher, 1.55, so that peak isn't the main loss
the last 2 eV aren't reliable (no local fields, and the bands are running out)

Colour of daylight after 10 µm (CIELAB)
after the shift: L* 100, a* 0, b* 0
with no shift: L* 100, a* -22, b* 53

Values (± is the change between k-meshes, and at least the last digit)
Gap in r²SCAN+rVV10+U (eV): 2.53
Gap in HSE06 (eV): 3.15 ± 0.01
Least direct gap after the shift (eV): 3.23 ± 0.01
Gap in HSE06 with r²SCAN+U's spin–orbit change (eV): 3.13 ± 0.01
Mean electronic permittivity after the shift: 3.54 ± 0.02
Most that the missing bands could add to it, by the sum rule: 0.23
Mean permittivity with no shift: 3.76
Mean index at 589 nm: 1.943 ± 0.008
Birefringence at 589 nm without local fields: 0.065 ± 0.016
Abbe number: 19 ± 1
Energy at which absorption first reaches 1 per µm (eV): 3.48 ± 0.08
Absorption 0.5 eV above the least direct gap (1/µm): 2.2 ± 1.5
Ideal solar efficiency of a 500 nm film (%): 1.3 ± 0.4
Solar limit of a perfect absorber with the same gap (%): 3.1 ± 0.1



Wall time and hardware
r²SCAN+rVV10+U, self-consistent (for the spectrum), in VASP at 600 eV, 22 atoms of S57 (P1), 20 k-points, 124 bands: 2271 s on 16 CPU cores (AMD EPYC)
r²SCAN+rVV10+U, dielectric function at the held density (for the spectrum), in VASP at 600 eV, 22 atoms of S57 (P1), 6 k-points, 304 bands: 734 s on 16 CPU cores (AMD EPYC)
r²SCAN+rVV10+U, dielectric function at the held density (for the spectrum), in VASP at 600 eV, 22 atoms of S57 (P1), 16 k-points, 304 bands: 1963 s on 16 CPU cores (AMD EPYC)
r²SCAN+rVV10+U, dipoles at single k-points at the held density (for the spectrum), in VASP at 600 eV, 22 atoms of S57 (P1), 2 k-points, 144 bands: 235 s on 16 CPU cores (AMD EPYC)
r²SCAN+U, self-consistent (for HSE06's gap), in VASP at 500 eV, 22 atoms of S57 (P1), 4 k-points, 124 bands: 158 s on 16 CPU cores (AMD EPYC)
r²SCAN+U, continued with the band edges' points (for HSE06's gap), in VASP at 500 eV, 22 atoms of S57 (P1), 5 k-points, 124 bands: 80 s on 16 CPU cores (AMD EPYC)
HSE06, self-consistent from converged r²SCAN+U orbitals (for HSE06's gap), in VASP at 500 eV, 22 atoms of S57 (P1), 5 k-points, 128 bands: 1069 s on 16 CPU cores (AMD EPYC)
r²SCAN+U, self-consistent (for the error bar of HSE06's gap), in VASP at 500 eV, 22 atoms of S57 (P1), 2 k-points, 124 bands: 105 s on 16 CPU cores (AMD EPYC)
r²SCAN+U, continued with the band edges' points (for the error bar of HSE06's gap), in VASP at 500 eV, 22 atoms of S57 (P1), 3 k-points, 124 bands: 61 s on 16 CPU cores (AMD EPYC)
HSE06, self-consistent from converged r²SCAN+U orbitals (for the error bar of HSE06's gap), in VASP at 500 eV, 22 atoms of S57 (P1), 3 k-points, 128 bands: 301 s on 16 CPU cores (AMD EPYC)
r²SCAN+U, self-consistent (for the spin–orbit change), in VASP at 500 eV, 22 atoms of S57 (P1), 4 k-points, 124 bands: 160 s on 16 CPU cores (AMD EPYC)
r²SCAN+U, continued with the band edges' points (for the spin–orbit change), in VASP at 500 eV, 22 atoms of S57 (P1), 5 k-points, 124 bands: 102 s on 16 CPU cores (AMD EPYC)
Rough PBE+U steps, only to start the orbitals of spinors (for the spin–orbit change), in VASP at 500 eV, 22 atoms of S57 (P1), 6 k-points, 246 bands: 158 s on 16 CPU cores (AMD EPYC)
r²SCAN+U with spin–orbit coupling, self-consistent (for the spin–orbit change), in VASP at 500 eV, 22 atoms of S57 (P1), 6 k-points, 246 bands: 1015 s on 16 CPU cores (AMD EPYC)
r²SCAN+U with spin–orbit coupling, continued with the band edges' points (for the spin–orbit change), in VASP at 500 eV, 22 atoms of S57 (P1), 7 k-points, 248 bands: 370 s on 16 CPU cores (AMD EPYC)

Further known sources of error: the limited number of empty bands.
